# Ordering by a cluster expansion and Monte Carlo: Cs8Sr2Mn2HgPb3Br24

DFT here is VASP in r²SCAN+rVV10.

## The cells

The lattice of Cs8Sr2Mn2HgPb3Br24 (F2), in its primitive cell (Å, degrees and fractional coordinates), with the shared sites' fillings Mn 0.25, Sr 0.25, Hg 0.125, Pb 0.375
C2/c; a 8.022, b 8.022, c 7.872, α 119.2, β 119.2, γ 59.7
Mn/Sr/Hg/Pb 0.000 0.500 0.500
Br 0.701 0.781 0.703
Br 0.233 0.767 0.750
Br 0.219 0.299 0.797
Br 0.299 0.219 0.297
Br 0.767 0.233 0.250
Br 0.781 0.701 0.203
Mn/Sr/Hg/Pb 0.500 0.000 0.000
Cs 0.246 0.754 0.250
Cs 0.754 0.246 0.750

The last line of VASP's OSZICAR on the fine mesh, in eV for the primitive cell
O2, 40 atoms: 1 F= -.87692878E+03 E0= -.87692878E+03  d E =-.443595E-30  mag=    10.0000
O3, 40 atoms: 1 F= -.87692461E+03 E0= -.87692461E+03  d E =-.208019E-46  mag=    10.0008
O5, 40 atoms: 1 F= -.87684541E+03 E0= -.87684541E+03  d E =-.849416E-61  mag=    10.0007
O6, 40 atoms: 1 F= -.87684081E+03 E0= -.87684081E+03  d E =-.240999E-42  mag=    10.0007
O8, 40 atoms: 1 F= -.87683793E+03 E0= -.87683793E+03  d E =-.534946E-26  mag=    10.0000
O9, 40 atoms: 1 F= -.87682472E+03 E0= -.87682472E+03  d E =-.939448E-73  mag=    10.0003
O11, 40 atoms: 1 F= -.87680812E+03 E0= -.87680812E+03  d E =-.792104E-69  mag=    10.0002
O12, 40 atoms: 1 F= -.87680436E+03 E0= -.87680436E+03  d E =-.161249E-19  mag=    10.0000
O13, 40 atoms: 1 F= -.87677482E+03 E0= -.87677482E+03  d E =-.419407-115  mag=     9.9999

Orderings in DFT, in meV per atom from the lowest. Those without an earlier name are named O with their rank
| Ordering | Atoms | Space group | Volume (Å³/atom) | Gap in r²SCAN+rVV10 (eV) | DFT | Predicted with it left out |
| --- | --- | --- | --- | --- | --- | --- |
| F2-1 | 40 | P-1 | 36.62 | 1.517 | 0.00 | 0.37 |
| O2 | 40 | P1 | 36.65 | 1.331 | 1.58 | −2.37 |
| O3 | 40 | P-1 | 36.65 | 1.594 | 1.68 | 0.46 |
| F2-6 | 40 | P1 | 36.62 | 1.697 | 2.83 | 1.98 |
| O5 | 40 | P1 | 36.51 | 0.920 | 3.66 | 6.39 |
| O6 | 40 | P1 | 36.66 | 1.566 | 3.77 | 8.03 |
| F2-60 | 40 | P1 | 36.63 | 1.729 | 3.82 | 5.08 |
| O8 | 40 | P1 | 36.66 | 1.268 | 3.85 | 2.18 |
| O9 | 40 | P1 | 36.78 | 1.797 | 4.18 | 7.55 |
| F2-24 | 40 | P1 | 36.81 | 1.978 | 4.39 | 8.94 |
| O11 | 40 | P1 | 36.65 | 2.085 | 4.59 | 3.63 |
| O12 | 40 | P1 | 36.65 | 1.688 | 4.69 | 10.69 |
| O13 | 40 | P1 | 36.52 | 1.288 | 5.42 | 11.46 |
| S467 | 40 | R3 | 36.92 | 1.250 | 8.83 | 6.83 |
| S1112 | 40 | Cm | 37.70 | 1.502 | 21.80 | 10.99 |
| S1108 | 40 | Imm2 | 37.57 | 1.526 | 22.43 | 9.88 |

## The lowest new orderings as DFT relaxed them

O2: a 7.984, b 7.988, c 22.987, α 90.0, β 90.2, γ 90.0
Mn 0.250 0.248 0.875
Br 0.920 0.075 0.624
Br 0.249 0.255 0.758
Br 0.489 0.014 0.873
Br 0.015 0.009 0.873
Br 0.751 0.736 0.749
Br 0.421 0.918 0.624
Pb 0.750 0.748 0.875
Cs 0.747 0.248 0.759
Cs 0.247 0.745 0.759
Sr 0.750 0.746 0.620
Br 0.487 0.488 0.376
Br 0.751 0.756 0.489
Br 0.079 0.577 0.620
Br 0.580 0.417 0.620
Br 0.249 0.242 0.491
Br 0.009 0.486 0.376
Sr 0.249 0.247 0.623
Cs 0.251 0.751 0.483
Cs 0.752 0.246 0.483
Mn 0.249 0.247 0.375
Br 0.920 0.078 0.129
Br 0.249 0.255 0.258
Br 0.489 0.010 0.373
Br 0.011 0.008 0.373
Br 0.747 0.743 0.261
Br 0.420 0.919 0.129
Hg 0.749 0.747 0.375
Cs 0.746 0.250 0.265
Cs 0.247 0.746 0.265
Pb 0.750 0.750 0.130
Br 0.484 0.487 0.877
Br 0.748 0.759 0.004
Br 0.077 0.577 0.125
Br 0.577 0.422 0.125
Br 0.251 0.240 0.992
Br 0.011 0.482 0.877
Pb 0.250 0.248 0.127
Cs 0.252 0.750 0.991
Cs 0.752 0.248 0.991
Energy 1.58 meV per atom.

O3: a 7.986, b 13.996, c 13.992, α 69.6, β 89.8, γ 89.8
Mn 0.249 0.004 0.245
Br 0.921 0.336 0.411
Br 0.247 0.115 0.370
Br 0.489 0.120 0.132
Br 0.012 0.123 0.131
Br 0.748 0.367 0.110
Br 0.424 0.409 0.331
Hg 0.749 0.252 0.999
Cs 0.743 0.117 0.359
Cs 0.247 0.360 0.109
Pb 0.748 0.005 0.753
Br 0.487 0.380 0.867
Br 0.752 0.136 0.888
Br 0.075 0.093 0.668
Br 0.577 0.166 0.588
Br 0.252 0.388 0.628
Br 0.010 0.382 0.866
Pb 0.249 0.251 0.499
Cs 0.252 0.142 0.890
Cs 0.755 0.385 0.639
Pb 0.750 0.498 0.245
Br 0.482 0.880 0.367
Br 0.749 0.617 0.377
Br 0.080 0.584 0.163
Br 0.580 0.668 0.087
Br 0.248 0.887 0.129
Br 0.010 0.883 0.364
Sr 0.249 0.751 0.999
Cs 0.252 0.633 0.386
Cs 0.750 0.893 0.133
Mn 0.250 0.498 0.752
Br 0.919 0.835 0.912
Br 0.251 0.616 0.869
Br 0.489 0.619 0.634
Br 0.017 0.623 0.631
Br 0.750 0.885 0.621
Br 0.419 0.918 0.835
Sr 0.749 0.751 0.499
Cs 0.749 0.609 0.865
Cs 0.247 0.870 0.613
Energy 1.68 meV per atom.

O5: a 11.257, b 11.276, c 11.504, α 90.4, β 90.3, γ 90.3
Sr 0.501 0.749 0.750
Br 0.501 0.506 0.252
Br 0.482 0.751 0.482
Br 0.750 0.827 0.727
Br 0.579 0.498 0.746
Br 0.503 0.248 0.486
Br 0.242 0.246 0.252
Pb 0.501 0.249 0.750
Cs 0.258 0.496 0.477
Cs 0.754 0.495 0.478
Pb 0.001 0.249 0.750
Br 0.998 0.014 0.256
Br 1.000 0.256 0.483
Br 0.252 0.327 0.748
Br 0.082 0.000 0.742
Br 0.035 0.733 0.498
Br 0.736 0.748 0.270
Sr 0.001 0.749 0.750
Cs 0.746 0.010 0.472
Cs 0.255 0.003 0.473
Hg 0.500 0.249 0.250
Br 0.422 0.999 0.753
Br 0.499 0.249 0.013
Br 0.759 0.251 0.248
Br 0.501 0.991 0.247
Br 0.519 0.746 0.017
Br 0.251 0.670 0.772
Mn 0.501 0.749 0.250
Cs 0.248 0.003 0.021
Cs 0.743 0.001 0.023
Pb 0.001 0.749 0.250
Br 0.921 0.497 0.758
Br 0.967 0.764 0.001
Br 0.266 0.749 0.229
Br 0.003 0.484 0.243
Br 0.002 0.241 0.016
Br 0.750 0.169 0.751
Mn 0.000 0.249 0.250
Cs 0.747 0.495 0.026
Cs 0.255 0.487 0.027
Energy 3.66 meV per atom.

O6: a 7.961, b 14.035, c 14.008, α 69.6, β 89.8, γ 89.8
Hg 0.250 0.990 0.261
Br 0.918 0.333 0.409
Br 0.251 0.110 0.379
Br 0.497 0.123 0.133
Br 0.009 0.126 0.130
Br 0.750 0.389 0.117
Br 0.419 0.415 0.331
Pb 0.750 0.255 0.996
Cs 0.749 0.107 0.368
Cs 0.247 0.369 0.109
Pb 0.749 0.996 0.744
Br 0.482 0.385 0.861
Br 0.749 0.120 0.876
Br 0.078 0.088 0.665
Br 0.579 0.168 0.586
Br 0.249 0.395 0.623
Br 0.011 0.388 0.858
Sr 0.249 0.254 0.501
Cs 0.251 0.138 0.886
Cs 0.751 0.392 0.631
Pb 0.749 0.507 0.254
Br 0.508 0.865 0.382
Br 0.751 0.632 0.393
Br 0.080 0.589 0.166
Br 0.579 0.669 0.086
Br 0.251 0.882 0.132
Br 0.988 0.868 0.380
Sr 0.249 0.750 0.996
Cs 0.253 0.639 0.387
Cs 0.752 0.887 0.140
Mn 0.249 0.509 0.740
Br 0.918 0.836 0.914
Br 0.249 0.620 0.861
Br 0.500 0.627 0.625
Br 0.003 0.629 0.623
Br 0.748 0.861 0.615
Br 0.417 0.916 0.832
Mn 0.750 0.746 0.504
Cs 0.746 0.617 0.859
Cs 0.247 0.862 0.612
Energy 3.77 meV per atom.

O8: a 7.976, b 7.976, c 23.049, α 89.8, β 90.4, γ 90.0
Pb 0.497 0.001 0.759
Br 0.166 0.834 0.763
Br 0.671 0.674 0.761
Br 0.495 0.990 0.629
Br 0.821 0.180 0.756
Br 0.324 0.329 0.759
Br 0.505 0.013 0.889
Pb 1.000 0.505 0.757
Cs 0.991 0.008 0.897
Cs 0.001 0.002 0.627
Hg 0.999 0.503 0.006
Br 0.738 0.244 0.009
Br 0.258 0.242 0.006
Br 0.991 0.495 0.890
Br 0.258 0.762 0.000
Br 0.739 0.762 0.005
Br 0.011 0.512 0.122
Mn 0.498 0.001 0.002
Cs 0.500 0.503 0.117
Cs 0.498 0.501 0.897
Sr 0.505 1.000 0.241
Br 0.241 0.734 0.245
Br 0.770 0.735 0.241
Br 0.492 0.989 0.115
Br 0.771 0.264 0.236
Br 0.240 0.265 0.240
Br 0.512 0.011 0.369
Mn 0.005 0.499 0.245
Cs 0.007 0.001 0.356
Cs 0.003 1.000 0.116
Sr 0.007 0.500 0.493
Br 0.679 0.326 0.496
Br 0.177 0.170 0.493
Br 0.999 0.489 0.360
Br 0.338 0.667 0.490
Br 0.836 0.829 0.491
Br 0.007 0.510 0.626
Pb 0.506 0.997 0.498
Cs 0.503 0.498 0.628
Cs 0.511 0.494 0.356
Energy 3.85 meV per atom.

O9: a 7.869, b 13.953, c 14.107, α 81.7, β 90.1, γ 73.9
Pb 0.113 0.258 0.370
Br 0.913 0.115 0.808
Br 0.188 0.123 0.555
Br 0.373 0.369 0.423
Br 0.828 0.402 0.466
Br 0.545 0.385 0.680
Br 0.399 0.163 0.813
Mn 0.501 0.497 0.504
Cs 0.676 0.150 0.572
Cs 0.047 0.382 0.698
Pb 0.882 0.740 0.629
Br 0.674 0.595 0.049
Br 0.931 0.617 0.829
Br 0.159 0.832 0.686
Br 0.629 0.911 0.700
Br 0.334 0.878 0.943
Br 0.141 0.632 0.072
Pb 0.261 0.998 0.750
Cs 0.441 0.601 0.820
Cs 0.834 0.877 0.939
Hg 0.616 0.258 0.871
Br 0.367 0.096 0.289
Br 0.669 0.131 0.056
Br 0.808 0.369 0.926
Br 0.282 0.392 0.944
Br 0.038 0.382 0.170
Br 0.826 0.173 0.330
Mn 0.996 0.507 0.003
Cs 0.165 0.145 0.042
Cs 0.535 0.380 0.170
Sr 0.388 0.744 0.134
Br 0.176 0.592 0.550
Br 0.451 0.617 0.329
Br 0.678 0.828 0.179
Br 0.119 0.914 0.198
Br 0.825 0.874 0.443
Br 0.622 0.635 0.577
Sr 0.747 0.004 0.249
Cs 0.957 0.605 0.320
Cs 0.324 0.865 0.444
Energy 4.18 meV per atom.

O11: a 7.916, b 13.850, c 14.117, α 81.7, β 89.9, γ 73.4
Pb 0.752 1.000 0.749
Br 0.893 0.357 0.420
Br 0.689 0.123 0.555
Br 0.379 0.089 0.795
Br 0.829 0.165 0.835
Br 0.051 0.379 0.687
Br 0.343 0.408 0.453
Sr 0.120 0.249 0.881
Cs 0.194 0.128 0.549
Cs 0.541 0.388 0.692
Mn 0.249 0.003 0.252
Br 0.358 0.368 0.938
Br 0.191 0.115 0.073
Br 0.936 0.108 0.300
Br 0.396 0.137 0.307
Br 0.555 0.388 0.175
Br 0.821 0.401 0.955
Sr 0.625 0.259 0.367
Cs 0.681 0.122 0.076
Cs 0.068 0.382 0.181
Hg 0.998 0.500 0.504
Br 0.098 0.872 0.190
Br 0.947 0.622 0.318
Br 0.649 0.593 0.537
Br 0.112 0.646 0.576
Br 0.309 0.887 0.430
Br 0.559 0.893 0.199
Pb 0.381 0.749 0.623
Cs 0.431 0.633 0.302
Cs 0.818 0.877 0.423
Mn 0.503 0.501 0.998
Br 0.665 0.833 0.665
Br 0.446 0.618 0.822
Br 0.190 0.609 0.051
Br 0.647 0.632 0.066
Br 0.807 0.878 0.942
Br 0.129 0.909 0.710
Pb 0.877 0.748 0.130
Cs 0.949 0.617 0.824
Cs 0.316 0.866 0.956
Energy 4.59 meV per atom.

O12: a 7.953, b 7.965, c 23.143, α 90.0, β 90.3, γ 90.0
Sr 0.249 0.247 0.871
Br 0.008 0.019 0.629
Br 0.251 0.259 0.742
Br 0.571 0.047 0.873
Br 0.050 0.925 0.874
Br 0.750 0.737 0.755
Br 0.481 0.007 0.629
Hg 0.749 0.747 0.879
Cs 0.752 0.250 0.744
Cs 0.254 0.748 0.744
Sr 0.750 0.749 0.627
Br 0.419 0.579 0.377
Br 0.750 0.759 0.499
Br 0.020 0.491 0.624
Br 0.493 0.479 0.624
Br 0.248 0.239 0.511
Br 0.919 0.419 0.377
Mn 0.250 0.249 0.626
Cs 0.247 0.751 0.510
Cs 0.748 0.246 0.510
Pb 0.250 0.249 0.380
Br 0.983 0.986 0.124
Br 0.249 0.259 0.252
Br 0.579 0.079 0.372
Br 0.079 0.920 0.372
Br 0.750 0.738 0.237
Br 0.510 0.981 0.124
Pb 0.749 0.749 0.369
Cs 0.752 0.250 0.238
Cs 0.252 0.746 0.238
Mn 0.749 0.747 0.121
Br 0.448 0.569 0.878
Br 0.748 0.757 0.005
Br 0.988 0.513 0.120
Br 0.515 0.509 0.120
Br 0.249 0.235 0.998
Br 0.928 0.446 0.879
Pb 0.249 0.247 0.125
Cs 0.244 0.747 0.007
Cs 0.746 0.244 0.007
Energy 4.69 meV per atom.

O13: a 7.926, b 11.509, c 16.016, α 89.9, β 89.9, γ 89.7
Pb 0.749 0.752 0.876
Br 0.264 0.002 0.604
Br 0.580 0.759 0.712
Br 0.417 0.747 0.960
Br 0.745 0.016 0.889
Br 0.512 0.244 0.765
Br 0.508 0.269 0.496
Mn 0.750 0.248 0.884
Cs 0.755 0.025 0.624
Cs 0.251 0.026 0.884
Pb 0.748 0.751 0.374
Br 0.253 0.019 0.121
Br 0.579 0.754 0.210
Br 0.418 0.734 0.459
Br 0.745 0.017 0.377
Br 0.489 0.249 0.241
Br 0.497 0.255 0.003
Hg 0.751 0.253 0.364
Cs 0.751 0.026 0.125
Cs 0.257 0.026 0.370
Pb 0.250 0.252 0.628
Br 0.755 0.491 0.358
Br 0.995 0.261 0.495
Br 0.983 0.239 0.763
Br 0.240 0.500 0.653
Br 0.915 0.743 0.539
Br 0.079 0.758 0.289
Sr 0.248 0.751 0.624
Cs 0.246 0.474 0.363
Cs 0.747 0.478 0.636
Mn 0.250 0.251 0.120
Br 0.750 0.481 0.879
Br 0.998 0.251 0.002
Br 0.010 0.246 0.240
Br 0.244 0.483 0.123
Br 0.918 0.750 0.040
Br 0.076 0.767 0.789
Sr 0.249 0.751 0.124
Cs 0.240 0.478 0.882
Cs 0.746 0.476 0.121
Energy 5.42 meV per atom.

## Every temperature

Canonical Monte Carlo (mchammer), cooling 16 boxes of 8×8×12 cells with 1536 shared sites, for about 102 kept sweeps at each temperature. Energies are from the lowest ordering in DFT, and ± is the standard error over the boxes. Vibrations are left out. The random limit has 15.05 meV per atom (± 3.28 over refits in its height over the lowest ordering's fitted energy), and an entropy of 0.2642 k per atom, from which the rest is integrated. Its error grows on cooling, and can take it below zero
| T (K) | Energy (meV/atom) | Heat capacity (k per shared site) | Entropy (k/atom) | Free energy (meV/atom) |
| --- | --- | --- | --- | --- |
| 40000 | 14.96 ± 0.01 | 0.000 ± 0.000 | 0.2642 | −895.60 |
| 16000 | 14.66 ± 0.01 | 0.002 ± 0.000 | 0.2640 | −349.35 |
| 9000 | 14.19 ± 0.01 | 0.007 ± 0.000 | 0.2635 | −190.20 |
| 6000 | 13.67 ± 0.02 | 0.016 ± 0.001 | 0.2627 | −122.16 |
| 4000 | 12.75 ± 0.01 | 0.042 ± 0.003 | 0.2605 | −77.04 |
| 3000 | 11.64 ± 0.02 | 0.100 ± 0.005 | 0.2567 | −54.73 |
| 2400 | 9.82 ± 0.06 | 0.320 ± 0.025 | 0.2488 | −41.64 |
| 2000 | 6.22 ± 0.07 | 0.412 ± 0.044 | 0.2297 | −33.36 |
| 1700 | 4.24 ± 0.03 | 0.306 ± 0.021 | 0.2171 | −27.57 |
| 1450 | 2.78 ± 0.02 | 0.305 ± 0.019 | 0.2063 | −23.00 |
| 1200 | 0.94 ± 0.04 | 0.473 ± 0.047 | 0.1901 | −18.71 |
| 1050 | −0.55 ± 0.03 | 0.462 ± 0.023 | 0.1746 | −16.35 |
| 900 | −2.23 ± 0.02 | 0.530 ± 0.025 | 0.1545 | −14.21 |
| 806 | −3.32 ± 0.03 | 0.723 ± 0.047 | 0.1397 | −13.02 |
| 780 | −3.70 ± 0.03 | 0.697 ± 0.037 | 0.1341 | −12.71 |
| 744 | −4.24 ± 0.02 | 0.822 ± 0.040 | 0.1258 | −12.31 |
| 713 | −4.70 ± 0.03 | 0.873 ± 0.068 | 0.1186 | −11.98 |
| 680 | −5.26 ± 0.03 | 0.755 ± 0.030 | 0.1091 | −11.66 |
| 651 | −5.79 ± 0.02 | 0.783 ± 0.056 | 0.1000 | −11.40 |
| 620 | −6.34 ± 0.03 | 0.811 ± 0.054 | 0.0899 | −11.14 |
| 600 | −6.62 ± 0.03 | 0.735 ± 0.055 | 0.0846 | −10.99 |
| 558 | −7.22 ± 0.03 | 0.660 ± 0.048 | 0.0725 | −10.71 |
| 520 | −7.63 ± 0.03 | 0.557 ± 0.056 | 0.0637 | −10.48 |
| 496 | −7.88 ± 0.03 | 0.396 ± 0.025 | 0.0579 | −10.36 |
| 450 | −8.35 ± 0.05 | 0.411 ± 0.046 | 0.0464 | −10.15 |
| 390 | −8.76 ± 0.04 | 0.272 ± 0.027 | 0.0350 | −9.94 |
| 340 | −9.06 ± 0.04 | 0.197 ± 0.048 | 0.0254 | −9.80 |
| 300 | −9.28 ± 0.04 | 0.114 ± 0.023 | 0.0175 | −9.73 |
| 260 | −9.41 ± 0.03 | 0.038 ± 0.005 | 0.0122 | −9.68 |
| 225 | −9.46 ± 0.03 | 0.043 ± 0.010 | 0.0095 | −9.65 |
| 195 | −9.51 ± 0.03 | 0.031 ± 0.008 | 0.0071 | −9.62 |
| 170 | −9.55 ± 0.03 | 0.017 ± 0.004 | 0.0039 | −9.61 |
| 145 | −9.57 ± 0.03 | 0.004 ± 0.001 | 0.0026 | −9.60 |
| 125 | −9.58 ± 0.03 | 0.016 ± 0.009 | 0.0016 | −9.60 |
| 105 | −9.59 ± 0.03 | 0.006 ± 0.003 | 0.0007 | −9.60 |
| 90 | −9.60 ± 0.03 | 0.010 ± 0.006 | −0.0001 | −9.60 |
| 75 | −9.60 ± 0.03 | 0.001 ± 0.001 | −0.0007 | −9.60 |
| 62 | −9.61 ± 0.03 | 0.001 ± 0.001 | −0.0012 | −9.60 |
| 50 | −9.61 ± 0.02 | 0.001 ± 0.001 | −0.0015 | −9.60 |
| 40 | −9.61 ± 0.02 | 0.001 ± 0.000 | −0.0017 | −9.60 |

Order of Mn/Sr/Hg/Pb in those boxes. α is the Warren–Cowley parameter of a shell, with its number of neighbours: negative where unlike neighbours are commoner than by chance. The strongest wave's share of the occupations' variance, and the correlation beyond a quarter of the box along each axis (a root mean square), are near 0 without long-range order
| T (K) | α at 5.61 Å (4) | α at 5.76 Å (2) | α at 7.87 Å (2) | α at 7.98 Å (2) | α at 8.02 Å (4) | Strongest wave | Far along a | Far along b | Far along c |
| --- | --- | --- | --- | --- | --- | --- | --- | --- | --- |
| 40000 | −0.003 | −0.001 | 0.002 | 0.002 | 0.000 | 0.007 | 0.02 | 0.02 | 0.02 |
| 16000 | −0.007 | −0.004 | 0.008 | 0.006 | 0.000 | 0.007 | 0.02 | 0.02 | 0.02 |
| 9000 | −0.010 | −0.008 | 0.014 | 0.011 | 0.005 | 0.007 | 0.02 | 0.02 | 0.02 |
| 6000 | −0.017 | −0.010 | 0.024 | 0.019 | 0.007 | 0.007 | 0.02 | 0.02 | 0.02 |
| 4000 | −0.027 | −0.016 | 0.037 | 0.028 | 0.017 | 0.008 | 0.02 | 0.02 | 0.02 |
| 3000 | −0.041 | −0.029 | 0.055 | 0.046 | 0.030 | 0.009 | 0.02 | 0.02 | 0.02 |
| 2400 | −0.065 | −0.045 | 0.087 | 0.074 | 0.054 | 0.020 | 0.03 | 0.03 | 0.02 |
| 2000 | −0.112 | −0.089 | 0.155 | 0.142 | 0.121 | 0.082 | 0.09 | 0.09 | 0.08 |
| 1700 | −0.134 | −0.104 | 0.193 | 0.178 | 0.157 | 0.115 | 0.12 | 0.12 | 0.11 |
| 1450 | −0.149 | −0.112 | 0.229 | 0.211 | 0.185 | 0.135 | 0.14 | 0.14 | 0.13 |
| 1200 | −0.155 | −0.108 | 0.278 | 0.259 | 0.231 | 0.148 | 0.16 | 0.17 | 0.14 |
| 1050 | −0.154 | −0.097 | 0.326 | 0.303 | 0.276 | 0.156 | 0.20 | 0.20 | 0.14 |
| 900 | −0.149 | −0.081 | 0.384 | 0.358 | 0.337 | 0.165 | 0.25 | 0.25 | 0.13 |
| 806 | −0.144 | −0.071 | 0.428 | 0.402 | 0.389 | 0.174 | 0.30 | 0.28 | 0.13 |
| 780 | −0.139 | −0.065 | 0.445 | 0.420 | 0.408 | 0.179 | 0.30 | 0.30 | 0.13 |
| 744 | −0.131 | −0.056 | 0.470 | 0.449 | 0.441 | 0.184 | 0.34 | 0.33 | 0.13 |
| 713 | −0.122 | −0.048 | 0.492 | 0.475 | 0.471 | 0.190 | 0.35 | 0.36 | 0.12 |
| 680 | −0.111 | −0.038 | 0.523 | 0.507 | 0.510 | 0.201 | 0.37 | 0.40 | 0.13 |
| 651 | −0.096 | −0.030 | 0.551 | 0.548 | 0.552 | 0.214 | 0.41 | 0.45 | 0.13 |
| 620 | −0.086 | −0.023 | 0.575 | 0.582 | 0.595 | 0.231 | 0.46 | 0.49 | 0.13 |
| 600 | −0.079 | −0.020 | 0.588 | 0.602 | 0.617 | 0.239 | 0.48 | 0.51 | 0.13 |
| 558 | −0.071 | −0.015 | 0.615 | 0.638 | 0.664 | 0.257 | 0.53 | 0.56 | 0.13 |
| 520 | −0.068 | −0.016 | 0.636 | 0.668 | 0.699 | 0.270 | 0.57 | 0.59 | 0.13 |
| 496 | −0.067 | −0.017 | 0.647 | 0.680 | 0.717 | 0.277 | 0.58 | 0.61 | 0.13 |
| 450 | −0.065 | −0.021 | 0.665 | 0.719 | 0.762 | 0.292 | 0.64 | 0.66 | 0.13 |
| 390 | −0.068 | −0.027 | 0.680 | 0.749 | 0.802 | 0.305 | 0.67 | 0.70 | 0.14 |
| 340 | −0.069 | −0.030 | 0.693 | 0.773 | 0.831 | 0.314 | 0.71 | 0.73 | 0.14 |
| 300 | −0.072 | −0.032 | 0.696 | 0.788 | 0.853 | 0.318 | 0.73 | 0.76 | 0.14 |
| 260 | −0.074 | −0.037 | 0.700 | 0.802 | 0.870 | 0.322 | 0.75 | 0.78 | 0.14 |
| 225 | −0.076 | −0.040 | 0.700 | 0.811 | 0.880 | 0.324 | 0.76 | 0.79 | 0.14 |
| 195 | −0.077 | −0.041 | 0.700 | 0.812 | 0.884 | 0.325 | 0.77 | 0.80 | 0.14 |
| 170 | −0.077 | −0.041 | 0.702 | 0.814 | 0.889 | 0.325 | 0.77 | 0.80 | 0.14 |
| 145 | −0.077 | −0.042 | 0.704 | 0.815 | 0.891 | 0.325 | 0.78 | 0.80 | 0.14 |
| 125 | −0.077 | −0.041 | 0.703 | 0.816 | 0.893 | 0.325 | 0.78 | 0.80 | 0.14 |
| 105 | −0.077 | −0.042 | 0.704 | 0.816 | 0.894 | 0.325 | 0.78 | 0.81 | 0.14 |
| 90 | −0.077 | −0.042 | 0.704 | 0.816 | 0.894 | 0.325 | 0.78 | 0.81 | 0.14 |
| 75 | −0.077 | −0.042 | 0.705 | 0.816 | 0.895 | 0.326 | 0.78 | 0.81 | 0.14 |
| 62 | −0.077 | −0.042 | 0.705 | 0.816 | 0.895 | 0.325 | 0.78 | 0.81 | 0.14 |
| 50 | −0.077 | −0.042 | 0.705 | 0.816 | 0.896 | 0.326 | 0.78 | 0.81 | 0.14 |
| 40 | −0.077 | −0.042 | 0.705 | 0.816 | 0.896 | 0.326 | 0.78 | 0.81 | 0.14 |

The three sizes side by side, as 4×6×6 / 6×8×8 / 8×8×12 cells, with about 2667 / 320 / 102 kept sweeps at each temperature. A larger box whose energy stays above a smaller one's may have fallen out of equilibrium, and its entropy is then too high
| T (K) | Energy (meV/atom) | Heat capacity (k per shared site) | Strongest wave of Mn/Sr/Hg/Pb |
| --- | --- | --- | --- |
| 40000 | 14.97 / 14.97 / 14.96 | 0.00 / 0.00 / 0.00 | 0.03 / 0.01 / 0.01 |
| 16000 | 14.65 / 14.65 / 14.66 | 0.00 / 0.00 / 0.00 | 0.03 / 0.01 / 0.01 |
| 9000 | 14.18 / 14.19 / 14.19 | 0.01 / 0.01 / 0.01 | 0.03 / 0.01 / 0.01 |
| 6000 | 13.69 / 13.67 / 13.67 | 0.02 / 0.02 / 0.02 | 0.03 / 0.01 / 0.01 |
| 4000 | 12.75 / 12.78 / 12.75 | 0.04 / 0.04 / 0.04 | 0.03 / 0.01 / 0.01 |
| 3000 | 11.62 / 11.66 / 11.64 | 0.11 / 0.10 / 0.10 | 0.04 / 0.02 / 0.01 |
| 2400 | 9.56 / 9.74 / 9.82 | 0.35 / 0.36 / 0.32 | 0.05 / 0.03 / 0.02 |
| 2000 | 6.41 / 6.18 / 6.22 | 0.46 / 0.40 / 0.41 | 0.09 / 0.09 / 0.08 |
| 1700 | 4.45 / 4.30 / 4.24 | 0.32 / 0.33 / 0.31 | 0.12 / 0.12 / 0.12 |
| 1450 | 3.04 / 2.89 / 2.78 | 0.31 / 0.33 / 0.30 | 0.14 / 0.14 / 0.13 |
| 1200 | 1.60 / 1.28 / 0.94 | 0.35 / 0.41 / 0.47 | 0.16 / 0.15 / 0.15 |
| 1050 | 0.64 / −0.07 / −0.55 | 0.43 / 0.56 / 0.46 | 0.17 / 0.16 / 0.16 |
| 900 | −0.67 / −1.67 / −2.23 | 0.56 / 0.66 / 0.53 | 0.18 / 0.17 / 0.17 |
| 806 | −1.69 / −2.81 / −3.32 | 0.66 / 0.76 / 0.72 | 0.20 / 0.18 / 0.17 |
| 780 | −2.01 / −3.14 / −3.70 | 0.68 / 0.83 / 0.70 | 0.20 / 0.19 / 0.18 |
| 744 | −2.39 / −3.75 / −4.24 | 0.71 / 0.87 / 0.82 | 0.21 / 0.19 / 0.18 |
| 713 | −2.77 / −4.29 / −4.70 | 0.76 / 0.97 / 0.87 | 0.21 / 0.20 / 0.19 |
| 680 | −3.30 / −4.85 / −5.26 | 0.81 / 0.89 / 0.76 | 0.22 / 0.21 / 0.20 |
| 651 | −3.63 / −5.37 / −5.79 | 0.81 / 1.02 / 0.78 | 0.23 / 0.22 / 0.21 |
| 620 | −4.20 / −5.92 / −6.34 | 0.94 / 0.90 / 0.81 | 0.24 / 0.22 / 0.23 |
| 600 | −4.50 / −6.26 / −6.62 | 0.97 / 0.80 / 0.74 | 0.24 / 0.23 / 0.24 |
| 558 | −5.25 / −6.82 / −7.22 | 1.11 / 0.74 / 0.66 | 0.25 / 0.24 / 0.26 |
| 520 | −5.96 / −7.27 / −7.63 | 0.69 / 0.65 / 0.56 | 0.27 / 0.25 / 0.27 |
| 496 | −6.32 / −7.62 / −7.88 | 0.62 / 0.53 / 0.40 | 0.27 / 0.25 / 0.28 |
| 450 | −6.83 / −8.11 / −8.35 | 0.42 / 0.41 / 0.41 | 0.27 / 0.26 / 0.29 |
| 390 | −7.26 / −8.49 / −8.76 | 0.27 / 0.27 / 0.27 | 0.28 / 0.26 / 0.31 |
| 340 | −7.51 / −8.72 / −9.06 | 0.23 / 0.17 / 0.20 | 0.28 / 0.27 / 0.31 |
| 300 | −7.66 / −8.90 / −9.28 | 0.18 / 0.11 / 0.11 | 0.28 / 0.27 / 0.32 |
| 260 | −7.76 / −8.99 / −9.41 | 0.14 / 0.11 / 0.04 | 0.28 / 0.27 / 0.32 |
| 225 | −7.84 / −9.09 / −9.46 | 0.11 / 0.06 / 0.04 | 0.28 / 0.27 / 0.32 |
| 195 | −7.91 / −9.14 / −9.51 | 0.10 / 0.03 / 0.03 | 0.28 / 0.27 / 0.32 |
| 170 | −7.95 / −9.17 / −9.55 | 0.06 / 0.02 / 0.02 | 0.28 / 0.27 / 0.33 |
| 145 | −7.97 / −9.19 / −9.57 | 0.05 / 0.01 / 0.00 | 0.28 / 0.27 / 0.33 |
| 125 | −8.00 / −9.20 / −9.58 | 0.04 / 0.02 / 0.02 | 0.28 / 0.27 / 0.33 |
| 105 | −8.01 / −9.21 / −9.59 | 0.02 / 0.01 / 0.01 | 0.28 / 0.27 / 0.33 |
| 90 | −8.01 / −9.21 / −9.60 | 0.01 / 0.01 / 0.01 | 0.28 / 0.27 / 0.33 |
| 75 | −8.02 / −9.22 / −9.60 | 0.01 / 0.00 / 0.00 | 0.28 / 0.27 / 0.33 |
| 62 | −8.02 / −9.22 / −9.61 | 0.00 / 0.00 / 0.00 | 0.28 / 0.27 / 0.33 |
| 50 | −8.02 / −9.22 / −9.61 | 0.00 / 0.00 / 0.00 | 0.28 / 0.27 / 0.33 |
| 40 | −8.02 / −9.22 / −9.61 | 0.00 / 0.00 / 0.00 | 0.28 / 0.27 / 0.33 |
